# Ordering by a cluster expansion and Monte Carlo: Ba12Mg7Be2As6Cl24

DFT here is VASP in r²SCAN+rVV10.

## The cells

The lattice of Ba12Mg7Be2As6Cl24 (F1), in its primitive cell (Å, degrees and fractional coordinates), with the shared sites' fillings Be 0.222, Mg 0.778
P1; a 7.124, b 11.748, c 17.247, α 90.3, β 91.9, γ 90.9
As 0.088 0.059 0.460
As 0.151 0.395 0.521
Be/Mg 0.256 0.244 0.421
Be/Mg 0.319 0.908 0.455
Be/Mg 0.920 0.230 0.529
Ba 0.633 0.867 0.080
Ba 0.607 0.067 0.816
Be/Mg 0.440 0.099 0.561
Ba 0.641 0.270 0.229
Cl 0.861 0.158 0.665
Cl 0.893 0.474 0.284
Cl 0.362 0.264 0.879
Cl 0.875 0.660 0.021
Cl 0.881 0.361 0.086
Cl 0.351 0.854 0.758
Cl 0.406 0.491 0.302
Cl 0.324 0.136 0.681
As 0.635 0.567 0.510
As 0.572 0.900 0.558
Be/Mg 0.734 0.021 0.455
Be/Mg 0.980 0.581 0.520
Ba 0.058 0.915 0.627
Ba 0.624 0.458 0.953
Ba 0.119 0.761 0.892
Ba 0.610 0.658 0.701
Ba 0.160 0.968 0.269
Cl 0.873 0.556 0.825
Cl 0.597 0.957 0.337
Cl 0.382 0.660 0.020
Cl 0.401 0.067 0.143
Cl 0.882 0.075 0.155
Cl 0.356 0.562 0.826
Cl 0.220 0.231 0.289
Cl 0.841 0.860 0.769
As 0.600 0.221 0.463
As 0.151 0.724 0.432
Be/Mg 0.426 0.719 0.519
Be/Mg 0.505 0.383 0.556
Be/Mg 0.308 0.527 0.424
Ba 0.127 0.170 0.017
Ba 0.139 0.561 0.154
Ba 0.115 0.371 0.741
Ba 0.699 0.685 0.341
Cl 0.075 0.645 0.648
Cl 0.371 0.968 0.950
Cl 0.876 0.969 0.953
Cl 0.388 0.366 0.092
Cl 0.913 0.776 0.206
Cl 0.871 0.262 0.877
Cl 0.400 0.764 0.212
Cl 0.573 0.391 0.690

The last line of VASP's OSZICAR on the fine mesh, in eV for the primitive cell
F1-1, 51 atoms: 1 F= -.70305349E+03 E0= -.70305349E+03  d E =-.659629E-22
O2, 51 atoms: 1 F= -.70210201E+03 E0= -.70210201E+03  d E =-.279265E-27
O3, 51 atoms: 1 F= -.70208405E+03 E0= -.70208405E+03  d E =-.759507E-19
O4, 51 atoms: 1 F= -.70199848E+03 E0= -.70199848E+03  d E =-.252214E-15
O5, 51 atoms: 1 F= -.70197758E+03 E0= -.70197758E+03  d E =-.604222E-16
O6, 51 atoms: 1 F= -.70196847E+03 E0= -.70196847E+03  d E =-.764274E-20
O7, 51 atoms: 1 F= -.70193094E+03 E0= -.70193094E+03  d E =-.296148E-29
O8, 51 atoms: 1 F= -.70189811E+03 E0= -.70189811E+03  d E =-.419893E-18
O9, 51 atoms: 1 F= -.70176924E+03 E0= -.70176924E+03  d E =-.204263E-13
O10, 51 atoms: 1 F= -.70175850E+03 E0= -.70175850E+03  d E =-.198630E-12
O11, 51 atoms: 1 F= -.70173081E+03 E0= -.70173081E+03  d E =-.529768E-24
O12, 51 atoms: 1 F= -.70167157E+03 E0= -.70167157E+03  d E =-.312463E-20
O13, 51 atoms: 1 F= -.70143631E+03 E0= -.70143631E+03  d E =-.897656E-24
O14, 51 atoms: 1 F= -.70113922E+03 E0= -.70113922E+03  d E =-.701651E-27
F1-SQS, 51 atoms: 1 F= -.70110360E+03 E0= -.70110360E+03  d E =-.572676E-23

Orderings in DFT, in meV per atom from the lowest. Those without an earlier name are named O with their rank
| Ordering | Atoms | Space group | Volume (Å³/atom) | Gap in r²SCAN+rVV10 (eV) | DFT | Predicted with it left out |
| --- | --- | --- | --- | --- | --- | --- |
| F1-1 | 51 | P1 | 28.41 | 2.237 | 0.00 | 5.05 |
| O2 | 51 | P1 | 28.81 | 2.340 | 18.66 | 21.78 |
| O3 | 51 | P1 | 28.44 | 2.184 | 19.01 | 17.28 |
| O4 | 51 | P1 | 28.40 | 2.413 | 20.69 | 22.12 |
| O5 | 51 | P1 | 28.51 | 2.072 | 21.10 | 20.11 |
| O6 | 51 | P1 | 28.48 | 2.223 | 21.27 | 20.98 |
| O7 | 51 | P1 | 28.48 | 2.245 | 22.01 | 19.84 |
| O8 | 51 | P1 | 28.39 | 1.925 | 22.65 | 21.16 |
| O9 | 51 | P1 | 28.49 | 2.002 | 25.18 | 24.41 |
| O10 | 51 | P1 | 28.44 | 2.152 | 25.39 | 22.74 |
| O11 | 51 | P1 | 28.38 | 1.834 | 25.93 | 24.88 |
| O12 | 51 | P1 | 28.41 | 2.135 | 27.10 | 27.38 |
| O13 | 51 | P1 | 28.72 | 2.448 | 31.71 | 34.89 |
| O14 | 51 | P1 | 28.50 | 2.559 | 37.53 | 35.17 |
| F1-SQS | 51 | P1 | 28.35 | 2.116 | 38.23 | 42.22 |

## The lowest new orderings as DFT relaxed them

O2: a 7.241, b 11.757, c 17.268, α 90.0, β 88.1, γ 89.3
As 0.077 0.946 0.546
As 0.144 0.609 0.473
Mg 0.256 0.763 0.574
Mg 0.339 0.082 0.552
Mg 0.927 0.782 0.464
Ba 0.624 0.132 0.922
Ba 0.611 0.928 0.188
Be 0.492 0.926 0.435
Ba 0.632 0.724 0.775
Cl 0.900 0.846 0.328
Cl 0.892 0.527 0.715
Cl 0.356 0.735 0.125
Cl 0.868 0.337 0.979
Cl 0.875 0.636 0.915
Cl 0.355 0.141 0.241
Cl 0.410 0.508 0.701
Cl 0.364 0.878 0.340
As 0.617 0.423 0.487
As 0.579 0.112 0.441
Mg 0.740 0.989 0.548
Mg 0.975 0.415 0.473
Ba 0.082 0.091 0.378
Ba 0.616 0.539 0.049
Ba 0.112 0.234 0.109
Ba 0.605 0.335 0.301
Ba 0.149 0.029 0.736
Cl 0.865 0.438 0.173
Cl 0.562 0.044 0.663
Cl 0.374 0.337 0.981
Cl 0.393 0.931 0.860
Cl 0.870 0.922 0.846
Cl 0.350 0.432 0.174
Cl 0.232 0.769 0.713
Cl 0.846 0.132 0.236
As 0.591 0.795 0.519
As 0.166 0.273 0.563
Be 0.438 0.274 0.491
Mg 0.498 0.620 0.437
Mg 0.312 0.472 0.570
Ba 0.121 0.828 0.986
Ba 0.134 0.437 0.846
Ba 0.111 0.618 0.260
Ba 0.694 0.315 0.660
Cl 0.052 0.357 0.341
Cl 0.367 0.027 0.053
Cl 0.870 0.027 0.048
Cl 0.379 0.632 0.911
Cl 0.904 0.223 0.795
Cl 0.867 0.732 0.124
Cl 0.394 0.236 0.789
Cl 0.572 0.609 0.301
Energy 18.66 meV per atom.

O3: a 7.153, b 11.758, c 17.261, α 90.6, β 92.3, γ 91.0
As 0.040 0.047 0.449
As 0.144 0.389 0.524
Mg 0.238 0.230 0.422
Mg 0.338 0.929 0.452
Mg 0.916 0.221 0.525
Ba 0.628 0.867 0.080
Ba 0.601 0.064 0.821
Mg 0.536 0.093 0.587
Ba 0.642 0.277 0.234
Cl 0.839 0.144 0.660
Cl 0.904 0.481 0.290
Cl 0.359 0.265 0.880
Cl 0.874 0.662 0.020
Cl 0.879 0.364 0.088
Cl 0.352 0.855 0.755
Cl 0.421 0.496 0.297
Cl 0.311 0.129 0.681
As 0.618 0.577 0.510
As 0.607 0.886 0.548
Be 0.724 0.021 0.453
Mg 0.978 0.584 0.526
Ba 0.064 0.903 0.617
Ba 0.622 0.459 0.953
Ba 0.113 0.761 0.889
Ba 0.606 0.662 0.696
Ba 0.155 0.972 0.264
Cl 0.865 0.556 0.825
Cl 0.577 0.965 0.345
Cl 0.377 0.661 0.019
Cl 0.400 0.070 0.142
Cl 0.874 0.078 0.154
Cl 0.356 0.564 0.825
Cl 0.217 0.236 0.284
Cl 0.844 0.867 0.764
As 0.589 0.205 0.462
As 0.168 0.731 0.439
Be 0.446 0.728 0.505
Mg 0.503 0.379 0.553
Mg 0.308 0.529 0.425
Ba 0.123 0.173 0.018
Ba 0.141 0.563 0.156
Ba 0.118 0.376 0.738
Ba 0.708 0.697 0.345
Cl 0.056 0.639 0.658
Cl 0.362 0.968 0.950
Cl 0.871 0.970 0.954
Cl 0.389 0.367 0.093
Cl 0.911 0.777 0.205
Cl 0.871 0.263 0.874
Cl 0.404 0.768 0.214
Cl 0.572 0.388 0.690
Energy 19.01 meV per atom.

## Every temperature

Canonical Monte Carlo (mchammer), cooling 16 boxes of 12×4×4 cells with 1728 shared sites, for about 120 kept sweeps at each temperature. Energies are from the lowest ordering in DFT, and ± is the standard error over the boxes. Vibrations are left out. The random limit has 31.40 meV per atom (its height over that ordering's fitted energy varies by ± 3.41 over refits), and an entropy of 0.0935 k per atom, from which the rest is integrated. Its error grows on cooling, and can take it below zero
| T (K) | Energy (meV/atom) | Heat capacity (k per shared site) | Entropy (k/atom) | Free energy (meV/atom) |
| --- | --- | --- | --- | --- |
| 40000 | 29.91 ± 0.02 | 0.002 ± 0.000 | 0.0933 | −291.56 |
| 16000 | 27.51 ± 0.02 | 0.016 ± 0.001 | 0.0920 | −99.40 |
| 9000 | 24.05 ± 0.02 | 0.062 ± 0.003 | 0.0886 | −44.63 |
| 6000 | 19.81 ± 0.03 | 0.132 ± 0.007 | 0.0817 | −22.45 |
| 4000 | 13.85 ± 0.03 | 0.258 ± 0.014 | 0.0673 | −9.35 |
| 3186 | 10.00 ± 0.02 | 0.365 ± 0.011 | 0.0547 | −5.02 |
| 3063 | 9.38 ± 0.02 | 0.348 ± 0.011 | 0.0524 | −4.46 |
| 3000 | 9.05 ± 0.02 | 0.367 ± 0.007 | 0.0512 | −4.17 |
| 2818 | 8.02 ± 0.01 | 0.367 ± 0.009 | 0.0470 | −3.40 |
| 2696 | 7.34 ± 0.01 | 0.387 ± 0.008 | 0.0442 | −2.92 |
| 2573 | 6.67 ± 0.01 | 0.377 ± 0.009 | 0.0412 | −2.47 |
| 2451 | 5.92 ± 0.01 | 0.354 ± 0.008 | 0.0378 | −2.05 |
| 2400 | 5.68 ± 0.01 | 0.383 ± 0.008 | 0.0366 | −1.89 |
| 2328 | 5.26 ± 0.01 | 0.360 ± 0.012 | 0.0345 | −1.67 |
| 2206 | 4.58 ± 0.02 | 0.349 ± 0.008 | 0.0311 | −1.32 |
| 2083 | 3.92 ± 0.01 | 0.353 ± 0.013 | 0.0275 | −1.01 |
| 2000 | 3.48 ± 0.02 | 0.349 ± 0.014 | 0.0250 | −0.83 |
| 1700 | 2.06 ± 0.02 | 0.221 ± 0.016 | 0.0160 | −0.29 |
| 1450 | 1.19 ± 0.03 | 0.158 ± 0.023 | 0.0096 | −0.01 |
| 1200 | 0.59 ± 0.02 | 0.050 ± 0.011 | 0.0043 | 0.15 |
| 1050 | 0.44 ± 0.02 | 0.029 ± 0.006 | 0.0027 | 0.19 |
| 900 | 0.33 ± 0.02 | 0.014 ± 0.003 | 0.0014 | 0.22 |
| 780 | 0.26 ± 0.01 | 0.008 ± 0.005 | 0.0004 | 0.23 |
| 680 | 0.24 ± 0.01 | 0.009 ± 0.004 | 0.0001 | 0.23 |
| 600 | 0.22 ± 0.01 | 0.000 ± 0.000 | −0.0002 | 0.23 |
| 520 | 0.22 ± 0.01 | 0.000 ± 0.000 | −0.0003 | 0.23 |
| 450 | 0.22 ± 0.01 | 0.000 ± 0.000 | −0.0003 | 0.23 |
| 390 | 0.22 ± 0.01 | 0.000 ± 0.000 | −0.0003 | 0.23 |
| 340 | 0.21 ± 0.01 | 0.011 ± 0.011 | −0.0004 | 0.23 |
| 300 | 0.21 ± 0.01 | 0.010 ± 0.010 | −0.0006 | 0.22 |
| 260 | 0.20 ± 0.00 | 0.000 ± 0.000 | −0.0008 | 0.22 |
| 225 | 0.20 ± 0.00 | 0.000 ± 0.000 | −0.0008 | 0.22 |
| 195 | 0.20 ± 0.00 | 0.000 ± 0.000 | −0.0008 | 0.22 |
| 170 | 0.20 ± 0.00 | 0.000 ± 0.000 | −0.0008 | 0.22 |
| 145 | 0.20 ± 0.00 | 0.000 ± 0.000 | −0.0008 | 0.21 |
| 125 | 0.20 ± 0.00 | 0.000 ± 0.000 | −0.0008 | 0.21 |
| 105 | 0.20 ± 0.00 | 0.000 ± 0.000 | −0.0008 | 0.21 |
| 90 | 0.20 ± 0.00 | 0.000 ± 0.000 | −0.0008 | 0.21 |
| 75 | 0.20 ± 0.00 | 0.000 ± 0.000 | −0.0008 | 0.21 |
| 62 | 0.20 ± 0.00 | 0.000 ± 0.000 | −0.0008 | 0.21 |
| 50 | 0.20 ± 0.00 | 0.000 ± 0.000 | −0.0008 | 0.21 |
| 40 | 0.20 ± 0.00 | 0.000 ± 0.000 | −0.0008 | 0.21 |

Order of Be/Mg in those boxes. α is the Warren–Cowley parameter of a shell, with its number of neighbours: negative where unlike neighbours are commoner than by chance. The strongest wave's share of the occupations' variance, and the correlation beyond a quarter of the box along each axis (a root mean square), are near 0 without long-range order. Both leave out the order that comes from each element's preference for kinds of site, which the next table has, so they are also 0 in a crystal that is fully ordered in that way
| T (K) | α at 2.61 Å (0.222) | α at 2.87 Å (0.222) | α at 3.15 Å (2.44) | α at 3.53 Å (0.444) | α at 3.79 Å (0.222) | Strongest wave | Far along a | Far along b | Far along c |
| --- | --- | --- | --- | --- | --- | --- | --- | --- | --- |
| 40000 | −0.085 | −0.026 | 0.023 | −0.012 | 0.023 | 0.021 | 0.02 | 0.03 | 0.03 |
| 16000 | −0.164 | −0.096 | 0.051 | −0.019 | 0.077 | 0.021 | 0.03 | 0.03 | 0.03 |
| 9000 | −0.226 | −0.230 | 0.102 | −0.038 | 0.159 | 0.021 | 0.03 | 0.03 | 0.03 |
| 6000 | −0.178 | −0.436 | 0.159 | −0.088 | 0.274 | 0.020 | 0.02 | 0.02 | 0.02 |
| 4000 | 0.028 | −0.797 | 0.245 | −0.171 | 0.483 | 0.016 | 0.02 | 0.02 | 0.02 |
| 3186 | 0.248 | −1.069 | 0.302 | −0.244 | 0.628 | 0.013 | 0.02 | 0.02 | 0.02 |
| 3063 | 0.289 | −1.121 | 0.313 | −0.256 | 0.646 | 0.012 | 0.02 | 0.02 | 0.02 |
| 3000 | 0.302 | −1.145 | 0.317 | −0.261 | 0.659 | 0.012 | 0.01 | 0.02 | 0.01 |
| 2818 | 0.371 | −1.226 | 0.334 | −0.282 | 0.699 | 0.011 | 0.01 | 0.01 | 0.01 |
| 2696 | 0.414 | −1.278 | 0.345 | −0.297 | 0.722 | 0.010 | 0.01 | 0.01 | 0.01 |
| 2573 | 0.464 | −1.336 | 0.355 | −0.311 | 0.750 | 0.009 | 0.01 | 0.01 | 0.01 |
| 2451 | 0.518 | −1.396 | 0.368 | −0.327 | 0.777 | 0.008 | 0.01 | 0.01 | 0.01 |
| 2400 | 0.534 | −1.417 | 0.371 | −0.331 | 0.786 | 0.008 | 0.01 | 0.01 | 0.01 |
| 2328 | 0.566 | −1.453 | 0.379 | −0.340 | 0.800 | 0.008 | 0.01 | 0.01 | 0.01 |
| 2206 | 0.617 | −1.508 | 0.391 | −0.353 | 0.828 | 0.007 | 0.01 | 0.01 | 0.01 |
| 2083 | 0.667 | −1.565 | 0.402 | −0.369 | 0.854 | 0.006 | 0.01 | 0.01 | 0.01 |
| 2000 | 0.705 | −1.604 | 0.411 | −0.380 | 0.869 | 0.005 | 0.01 | 0.01 | 0.01 |
| 1700 | 0.823 | −1.731 | 0.437 | −0.409 | 0.924 | 0.003 | 0.00 | 0.00 | 0.00 |
| 1450 | 0.902 | −1.805 | 0.454 | −0.427 | 0.959 | 0.001 | 0.00 | 0.00 | 0.00 |
| 1200 | 0.957 | −1.861 | 0.466 | −0.439 | 0.982 | 0.000 | 0.00 | 0.00 | 0.00 |
| 1050 | 0.973 | −1.873 | 0.469 | −0.442 | 0.989 | 0.000 | 0.00 | 0.00 | 0.00 |
| 900 | 0.987 | −1.883 | 0.471 | −0.444 | 0.994 | 0.000 | 0.00 | 0.00 | 0.00 |
| 780 | 0.993 | −1.889 | 0.473 | −0.446 | 0.997 | 0.000 | 0.00 | 0.00 | 0.00 |
| 680 | 0.995 | −1.891 | 0.473 | −0.446 | 0.998 | 0.000 | 0.00 | 0.00 | 0.00 |
| 600 | 0.997 | −1.892 | 0.474 | −0.446 | 0.999 | 0.000 | 0.00 | 0.00 | 0.00 |
| 520 | 0.998 | −1.892 | 0.474 | −0.446 | 0.999 | 0.000 | 0.00 | 0.00 | 0.00 |
| 450 | 0.998 | −1.892 | 0.474 | −0.446 | 0.999 | 0.000 | 0.00 | 0.00 | 0.00 |
| 390 | 0.998 | −1.892 | 0.474 | −0.446 | 0.999 | 0.000 | 0.00 | 0.00 | 0.00 |
| 340 | 0.999 | −1.893 | 0.474 | −0.446 | 0.999 | 0.000 | 0.00 | 0.00 | 0.00 |
| 300 | 0.999 | −1.893 | 0.474 | −0.446 | 0.999 | 0.000 | 0.00 | 0.00 | 0.00 |
| 260 | 1.000 | −1.893 | 0.474 | −0.446 | 1.000 | 0.000 | 0.00 | 0.00 | 0.00 |
| 225 | 1.000 | −1.893 | 0.474 | −0.446 | 1.000 | 0.000 | 0.00 | 0.00 | 0.00 |
| 195 | 1.000 | −1.893 | 0.474 | −0.446 | 1.000 | 0.000 | 0.00 | 0.00 | 0.00 |
| 170 | 1.000 | −1.893 | 0.474 | −0.446 | 1.000 | 0.000 | 0.00 | 0.00 | 0.00 |
| 145 | 1.000 | −1.893 | 0.474 | −0.446 | 1.000 | 0.000 | 0.00 | 0.00 | 0.00 |
| 125 | 1.000 | −1.893 | 0.474 | −0.446 | 1.000 | 0.000 | 0.00 | 0.00 | 0.00 |
| 105 | 1.000 | −1.893 | 0.474 | −0.446 | 1.000 | 0.000 | 0.00 | 0.00 | 0.00 |
| 90 | 1.000 | −1.893 | 0.474 | −0.446 | 1.000 | 0.000 | 0.00 | 0.00 | 0.00 |
| 75 | 1.000 | −1.893 | 0.474 | −0.446 | 1.000 | 0.000 | 0.00 | 0.00 | 0.00 |
| 62 | 1.000 | −1.893 | 0.474 | −0.446 | 1.000 | 0.000 | 0.00 | 0.00 | 0.00 |
| 50 | 1.000 | −1.893 | 0.474 | −0.446 | 1.000 | 0.000 | 0.00 | 0.00 | 0.00 |
| 40 | 1.000 | −1.893 | 0.474 | −0.446 | 1.000 | 0.000 | 0.00 | 0.00 | 0.00 |

The three sizes side by side, as 4×4×2 / 6×4×4 / 12×4×4 cells, with about 2667 / 364 / 120 kept sweeps at each temperature. A larger box whose energy stays above a smaller one's may have fallen out of equilibrium, and its entropy is then too high
| T (K) | Energy (meV/atom) | Heat capacity (k per shared site) | Strongest wave of Be/Mg |
| --- | --- | --- | --- |
| 40000 | 29.90 / 29.89 / 29.91 | 0.00 / 0.00 / 0.00 | 0.10 / 0.04 / 0.02 |
| 16000 | 27.49 / 27.47 / 27.51 | 0.02 / 0.02 / 0.02 | 0.10 / 0.04 / 0.02 |
| 9000 | 24.04 / 24.04 / 24.05 | 0.06 / 0.06 / 0.06 | 0.10 / 0.04 / 0.02 |
| 6000 | 19.81 / 19.87 / 19.81 | 0.14 / 0.13 / 0.13 | 0.09 / 0.04 / 0.02 |
| 4000 | 13.84 / 13.84 / 13.85 | 0.28 / 0.27 / 0.26 | 0.07 / 0.03 / 0.02 |
| 3186 | 9.97 / 10.00 / 10.00 | 0.34 / 0.34 / 0.36 | 0.06 / 0.02 / 0.01 |
| 3063 | 9.30 / 9.35 / 9.38 | 0.35 / 0.36 / 0.35 | 0.06 / 0.02 / 0.01 |
| 3000 | 8.95 / 9.01 / 9.05 | 0.35 / 0.36 / 0.37 | 0.05 / 0.02 / 0.01 |
| 2818 | 7.94 / 8.03 / 8.02 | 0.37 / 0.37 / 0.37 | 0.05 / 0.02 / 0.01 |
| 2696 | 7.30 / 7.31 / 7.34 | 0.39 / 0.38 / 0.39 | 0.04 / 0.02 / 0.01 |
| 2573 | 6.52 / 6.59 / 6.67 | 0.38 / 0.36 / 0.38 | 0.04 / 0.02 / 0.01 |
| 2451 | 5.85 / 5.93 / 5.92 | 0.38 / 0.39 / 0.35 | 0.04 / 0.02 / 0.01 |
| 2400 | 5.50 / 5.61 / 5.68 | 0.36 / 0.37 / 0.38 | 0.03 / 0.01 / 0.01 |
| 2328 | 5.11 / 5.23 / 5.26 | 0.37 / 0.39 / 0.36 | 0.03 / 0.01 / 0.01 |
| 2206 | 4.45 / 4.54 / 4.58 | 0.36 / 0.35 / 0.35 | 0.03 / 0.01 / 0.01 |
| 2083 | 3.79 / 3.88 / 3.92 | 0.36 / 0.34 / 0.35 | 0.02 / 0.01 / 0.01 |
| 2000 | 3.31 / 3.46 / 3.48 | 0.34 / 0.33 / 0.35 | 0.02 / 0.01 / 0.01 |
| 1700 | 1.91 / 2.04 / 2.06 | 0.28 / 0.28 / 0.22 | 0.01 / 0.00 / 0.00 |
| 1450 | 1.01 / 1.16 / 1.19 | 0.21 / 0.18 / 0.16 | 0.00 / 0.00 / 0.00 |
| 1200 | 0.37 / 0.60 / 0.59 | 0.08 / 0.11 / 0.05 | 0.00 / 0.00 / 0.00 |
| 1050 | 0.24 / 0.29 / 0.44 | 0.02 / 0.03 / 0.03 | 0.00 / 0.00 / 0.00 |
| 900 | 0.22 / 0.23 / 0.33 | 0.01 / 0.00 / 0.01 | 0.00 / 0.00 / 0.00 |
| 780 | 0.20 / 0.21 / 0.26 | 0.00 / 0.01 / 0.01 | 0.00 / 0.00 / 0.00 |
| 680 | 0.20 / 0.20 / 0.24 | 0.00 / 0.00 / 0.01 | 0.00 / 0.00 / 0.00 |
| 600 | 0.20 / 0.20 / 0.22 | 0.00 / 0.00 / 0.00 | 0.00 / 0.00 / 0.00 |
| 520 | 0.20 / 0.20 / 0.22 | 0.00 / 0.00 / 0.00 | 0.00 / 0.00 / 0.00 |
| 450 | 0.20 / 0.20 / 0.22 | 0.00 / 0.00 / 0.00 | 0.00 / 0.00 / 0.00 |
| 390 | 0.20 / 0.20 / 0.22 | 0.00 / 0.00 / 0.00 | 0.00 / 0.00 / 0.00 |
| 340 | 0.20 / 0.20 / 0.21 | 0.00 / 0.00 / 0.01 | 0.00 / 0.00 / 0.00 |
| 300 | 0.20 / 0.20 / 0.21 | 0.00 / 0.00 / 0.01 | 0.00 / 0.00 / 0.00 |
| 260 | 0.20 / 0.20 / 0.20 | 0.00 / 0.00 / 0.00 | 0.00 / 0.00 / 0.00 |
| 225 | 0.20 / 0.20 / 0.20 | 0.00 / 0.00 / 0.00 | 0.00 / 0.00 / 0.00 |
| 195 | 0.20 / 0.20 / 0.20 | 0.00 / 0.00 / 0.00 | 0.00 / 0.00 / 0.00 |
| 170 | 0.20 / 0.20 / 0.20 | 0.00 / 0.00 / 0.00 | 0.00 / 0.00 / 0.00 |
| 145 | 0.20 / 0.20 / 0.20 | 0.00 / 0.00 / 0.00 | 0.00 / 0.00 / 0.00 |
| 125 | 0.20 / 0.20 / 0.20 | 0.00 / 0.00 / 0.00 | 0.00 / 0.00 / 0.00 |
| 105 | 0.20 / 0.20 / 0.20 | 0.00 / 0.00 / 0.00 | 0.00 / 0.00 / 0.00 |
| 90 | 0.20 / 0.20 / 0.20 | 0.00 / 0.00 / 0.00 | 0.00 / 0.00 / 0.00 |
| 75 | 0.20 / 0.20 / 0.20 | 0.00 / 0.00 / 0.00 | 0.00 / 0.00 / 0.00 |
| 62 | 0.20 / 0.20 / 0.20 | 0.00 / 0.00 / 0.00 | 0.00 / 0.00 / 0.00 |
| 50 | 0.20 / 0.20 / 0.20 | 0.00 / 0.00 / 0.00 | 0.00 / 0.00 / 0.00 |
| 40 | 0.20 / 0.20 / 0.20 | 0.00 / 0.00 / 0.00 | 0.00 / 0.00 / 0.00 |
